# Phonons of Tl3FeBr6 in DFT: ScTl8FeBr12Cl2

Calculated with VASP (r²SCAN+rVV10) and phonopy.

## The displacements

| Run | Atom | Displacement (Å) | Energy above the undisplaced cell (meV) | Restoring force over displacement (eV/Å²) | Electronic steps |
| --- | --- | --- | --- | --- | --- |
| 1 | Fe 1 | 0.0155 0.0000 0.0127 | 1.00 | 5.191 | 21 |
| 2 | Fe 1 | 0.0000 0.0155 0.0127 | 1.03 | 5.222 | 24 |
| 3 | Br 5 | 0.0155 0.0000 0.0127 | 0.89 | 4.692 | 24 |
| 4 | Br 5 | 0.0000 0.0155 0.0127 | 0.72 | 3.104 | 24 |
| 5 | Br 5 | −0.0155 0.0000 0.0127 | 0.54 | 2.246 | 21 |
| 6 | Br 21 | 0.0155 0.0000 0.0127 | 0.46 | 2.241 | 24 |
| 7 | Br 21 | 0.0000 0.0155 0.0127 | 0.61 | 3.068 | 21 |
| 8 | Tl 29 | 0.0155 0.0000 0.0127 | 0.30 | 1.445 | 25 |
| 9 | Tl 29 | 0.0000 0.0155 0.0127 | 0.28 | 1.380 | 25 |
| 10 | Tl 33 | 0.0155 0.0000 0.0127 | 0.21 | 1.249 | 25 |
| 11 | Tl 33 | 0.0000 0.0155 0.0127 | 0.18 | 0.899 | 21 |
| 12 | Br 5 | −0.0155 0.0000 −0.0127 | 1.06 | 4.952 | 21 |
| 13 | Br 5 | 0.0000 −0.0155 −0.0127 | 0.53 | 3.097 | 21 |
| 14 | Br 5 | 0.0155 0.0000 −0.0127 | 0.37 | 2.266 | 24 |
| 15 | Br 21 | −0.0155 0.0000 −0.0127 | 0.46 | 2.255 | 24 |
| 16 | Br 21 | 0.0000 −0.0155 −0.0127 | 0.59 | 2.992 | 21 |
| 17 | Tl 33 | −0.0155 0.0000 −0.0127 | 0.31 | 1.291 | 24 |
| 18 | Tl 33 | 0.0000 −0.0155 −0.0127 | 0.18 | 0.915 | 24 |
| 19 | Fe 1 | −0.0155 0.0000 −0.0127 | 1.01 | 5.203 | 22 |
| 20 | Fe 1 | 0.0000 −0.0155 −0.0127 | 1.03 | 5.211 | 24 |
| 21 | Tl 29 | −0.0155 0.0000 −0.0127 | 0.30 | 1.447 | 25 |
| 22 | Tl 29 | 0.0000 −0.0155 −0.0127 | 0.28 | 1.382 | 26 |

## The run that the report quotes

```
DAV:  18    -0.104052079973E+04   -0.18847E-03   -0.92751E-05 12720   0.137E-01    0.238E-02
DAV:  19    -0.104052084235E+04   -0.42627E-04   -0.19649E-05 10576   0.429E-02    0.844E-03
DAV:  20    -0.104052083076E+04    0.11596E-04   -0.80101E-06  8336   0.248E-02    0.571E-03
DAV:  21    -0.104052083621E+04   -0.54488E-05   -0.18498E-06  6424   0.217E-02    0.188E-03
DAV:  22    -0.104052082817E+04    0.80391E-05   -0.11442E-06  6288   0.150E-02    0.133E-03
DAV:  23    -0.104052082404E+04    0.41330E-05   -0.10125E-06  6048   0.132E-02    0.732E-04
DAV:  24    -0.104052082368E+04    0.35435E-06   -0.75731E-07  5904   0.129E-02
   1 F= -.10405208E+04 E0= -.10405208E+04  d E =-.247596E-36  mag=    20.0000
```

```
  FREE ENERGIE OF THE ION-ELECTRON SYSTEM (eV)
  ---------------------------------------------------
  free  energy   TOTEN  =     -1040.52082368 eV

  energy  without entropy=    -1040.52082368  energy(sigma->0) =    -1040.52082368
 POSITION                                       TOTAL-FORCE (eV/Angst)
 -----------------------------------------------------------------------------------
      0.00000      4.50929      3.69297        -0.004073     -0.079514     -0.067748
      0.00000      4.49381     11.04090         0.000034      0.003552      0.003731
     -4.49381      0.00000      7.36060        -0.000026      0.002281      0.001481
      4.49381      0.00000      7.36060        -0.000036      0.002467      0.001148
     -7.25785      5.02860     12.83544         0.014481      0.004561      0.014330
      1.72978      5.02860     12.83544         0.001442     -0.005838     -0.004431
     -1.72978      3.95903     12.83544        -0.002792      0.005644     -0.005033
     -1.72978      3.95903      5.47484        -0.007611      0.006875      0.006804
     -5.02860      1.72978      9.15514         0.007897      0.001605     -0.004322
      3.95903      1.72978      9.15514         0.004230      0.001969     -0.004224
      5.02860      7.25785     16.51574        -0.005805     -0.003239     -0.003315
     -3.95903      7.25785     16.51574        -0.004360     -0.003041     -0.003760
     -1.72978      3.95903      9.24637        -0.004273      0.005765      0.002669
      7.25785      3.95903      9.24637         0.007147      0.016015      0.020078
      1.72978      5.02860     16.60697        -0.001795     -0.004443      0.013942
      1.72978      5.02860      9.24637         0.002910     -0.005917      0.002052
     -3.95903      7.25785     12.92667        -0.007408     -0.003627      0.002967
      5.02860      7.25785     12.92667        -0.003696     -0.004028      0.002883
      3.95903      1.72978      5.56607         0.007184      0.002735      0.003274
     -5.02860      1.72978      5.56607         0.005757      0.002529      0.003716
      0.65329      2.02435      3.68030        -0.010204      0.025439      0.003961
      0.65329      2.02435     11.04090        -0.000903      0.000940     -0.001133
     -0.65329      6.96328     11.04090         0.001361     -0.005992     -0.001142
     -0.65329      6.96328     18.40151        -0.008810      0.021628      0.003622
     -2.02435      0.65329      7.36060        -0.003130      0.000203      0.000460
      6.96328      0.65329      7.36060        -0.003832     -0.003413     -0.001148
      2.02435      8.33434     14.72120         0.003867      0.002447      0.000483
     -6.96328      8.33434     14.72120         0.003120     -0.001176     -0.001134
     -4.49381      4.49381     11.04090         0.001346     -0.001083     -0.003621
      4.49381      4.49381     11.04090         0.001344     -0.001120     -0.003624
     -4.49381      4.49381      7.36060        -0.004137      0.000662      0.001827
      4.49381      4.49381      7.36060         0.009122     -0.001963      0.005670
     -2.37661      0.79365     11.04090        -0.003016      0.006675      0.000400
     -2.37661      0.79365      3.68030         0.010786      0.004510     -0.002378
      2.37661      8.19398     18.40151         0.006337      0.004097     -0.002400
      2.37661      8.19398     11.04090        -0.007607      0.006201      0.000425
     -0.79365      6.61102      7.36060        -0.002939      0.006046      0.008384
     -0.79365      6.61102     14.72120        -0.000006     -0.003722     -0.001553
      0.79365      2.37661     14.72120        -0.002421      0.001516      0.008219
      0.79365      2.37661      7.36060         0.000518     -0.008247     -0.001561
 -----------------------------------------------------------------------------------
    total drift:                                0.000062      0.000433      0.000964
```

## Frequencies at the wave vectors that the supercell holds, in THz

(0.500, 0.500, 0.500): 0.63 0.63 0.73 0.73 0.83 0.83 0.89 0.89 0.94 0.94 0.99 0.99 1.06 1.06 1.08 1.08 1.31 1.31 1.37 1.37 1.46 1.46 1.65 1.65 1.80 1.80 1.94 1.94 2.02 2.02 2.35 2.35 2.49 2.49 2.57 2.57 2.97 2.97 3.04 3.04 3.08 3.08 3.34 3.34 3.39 3.39 3.57 3.57 3.63 3.63 3.78 3.78 5.11 5.11 5.27 5.27 5.57 5.57 5.65 5.65

Further known sources of error: the phonons' missing dipole–dipole term.
